# A swap for F1-1: SrNb5Pt3

Its self-consistent runs, the preliminary ones and those for corrections included. Energies and band edges depend on the cutoff and k-points, and different programs and functionals share no zero
| Program | Functional | Cutoff (eV) | Cell | Å³/atom | k-points | Energy (eV) | Pressure (GPa) | Largest force (eV/Å) |
| --- | --- | --- | --- | --- | --- | --- | --- | --- |
| Our DFT code | r2scan+rvv10 | 500 | Sr4Nb20Pt12 | 18.642 | 10 | −255880.29080 | −0.309 | 0.0443 |
| Our DFT code | r2scan+rvv10 | 500 | Sr4Nb20Pt12 | 18.615 | 31 | −255880.24262 | −0.001 | 0.0046 |
| Our DFT code | r2scan+rvv10 | 500 | Sr4Nb20Pt12 | 18.615 | 82 | −255880.25537 | −0.016 | 0.0452 |
| Our DFT code | r2scan+rvv10 | 500 | Sr8Nb40Pt24 | 18.615 | 7 | −511760.00851 | −0.035 | 0.0161 |
| Our DFT code | r2scan+rvv10 (spin) | 500 | Sr8Nb40Pt24 | 18.615 | 7 | −511760.00851 | −0.035 | 0.0161 |
| Our DFT code | r2scan+rvv10 | 500 | Sr8Nb40Pt24 | 18.615 | 7 | −511759.49990 | −0.010 | 0.0214 |
| Our DFT code | r2scan+rvv10 (spin) | 500 | Sr8Nb40Pt24 | 18.615 | 7 | −511759.49990 | −0.010 | 0.0214 |
| Our DFT code | r2scan+rvv10 | 500 | Sr8Nb40Pt24 | 18.615 | 7 | −511759.47957 | 0.009 | 0.0199 |
| Our DFT code | r2scan+rvv10 (spin) | 500 | Sr8Nb40Pt24 | 18.615 | 7 | −511759.47957 | 0.009 | 0.0199 |
| Our DFT code | r2scan+rvv10 | 500 | Sr4Nb20Pt12 | 18.615 | 121 | −255880.25293 | 0.008 | 0.0446 |
| Our DFT code | r2scan+rvv10 | 500 | Sr4Nb20Pt12 | 18.615 | 38 | −255880.25244 |  |  |
| Our DFT code | r2scan+rvv10 | 500 | Sr4Nb20Pt12 | 18.615 | 13 | −255880.23801 | 0.019 | 0.0587 |
| Our DFT code | r2scan+rvv10 | 500 | Sr8Nb40Pt24 | 18.615 | 61 | −511760.00027 | −0.033 | 0.0405 |
| Our DFT code | r2scan+rvv10 | 500 | Sr8Nb40Pt24 | 18.615 | 7 | −511760.47904 | 0.032 | 0.0150 |
